# A search for the first decomposition for S1289: KRbTlV3Cl9

Its self-consistent runs, the preliminary ones and those for corrections included. Energies and band edges depend on the cutoff and k-points, and different programs and functionals share no zero
| Program | Functional | Cutoff (eV) | Cell | Å³/atom | k-points | Energy (eV) | Pressure (GPa) | Largest force (eV/Å) |
| --- | --- | --- | --- | --- | --- | --- | --- | --- |
| VASP | r2scan+rvv10 (spin) | 500 | K4V4Cl12 | 24.058 | 6 | −204.39058 |  | 0.0590 |
| VASP | r2scan+rvv10 (spin) | 600 | K4V4Cl12 | 23.016 | 5 | −204.56524 | 0.016 | 0.0013 |
| VASP | r2scan+rvv10 | 500 | K4V4Cl12 | 23.016 | 6 | −195.14836 |  | 1.2674 |
| VASP | r2scan+rvv10 (spin) | 500 | K4V4Cl12 | 23.016 | 6 | −204.47406 |  | 0.0079 |
| VASP | r2scan+rvv10 (spin) | 500 | K4V4Cl12 | 23.016 | 6 | −204.52095 |  | 0.1780 |
| VASP | r2scan+rvv10 (spin) | 500 | K4V4Cl12 | 23.016 | 6 | −204.47384 |  | 0.0045 |
| VASP | r2scan+rvv10 (spin) | 500 | K8V8Cl24 | 23.016 | 6 | −409.00773 |  | 0.1019 |
| VASP | r2scan+rvv10 (spin) | 500 | K4V4Cl12 | 23.016 | 8 | −204.47427 |  | 0.0088 |
| VASP | r2scan+rvv10 (spin) | 600 | K4V4Cl12 | 23.016 | 16 | −204.61325 | −0.016 | 0.1764 |
| VASP | r2scan+rvv10 (spin) | 500 | Rb2V2Cl6 | 27.621 | 6 | −117.65995 |  | 0.0023 |
| VASP | r2scan+rvv10 (spin) | 600 | Rb2V2Cl6 | 25.512 | 6 | −117.80917 | −0.013 | 0.0022 |
| VASP | r2scan+rvv10 | 500 | Rb2V2Cl6 | 25.512 | 6 | −113.56335 |  | 0.3745 |
| VASP | r2scan+rvv10 (spin) | 500 | Rb2V2Cl6 | 25.512 | 6 | −117.76266 |  | 0.0108 |
| VASP | r2scan+rvv10 (spin) | 500 | Rb2V2Cl6 | 25.512 | 6 | −118.05392 |  | 0.0095 |
| VASP | r2scan+rvv10 (spin) | 500 | Rb4V4Cl12 | 25.512 | 12 | −235.84569 |  | 0.5709 |
| VASP | r2scan+rvv10 (spin) | 500 | Rb2V2Cl6 | 25.512 | 12 | −117.76364 |  | 0.0109 |
| VASP | r2scan+rvv10 (spin) | 600 | Rb2V2Cl6 | 24.836 | 6 | −118.15012 | 0.018 | 0.0004 |
| VASP | r2scan+rvv10 (spin) | 500 | V2Tl2Cl6 | 25.691 | 6 | −186.52547 |  | 0.0070 |
| VASP | r2scan+rvv10 (spin) | 600 | V2Tl2Cl6 | 24.633 | 6 | −186.61075 | 0.014 | 0.0004 |
| VASP | r2scan+rvv10 | 500 | V2Tl2Cl6 | 24.633 | 6 | −182.46706 |  | 0.4292 |
| VASP | r2scan+rvv10 (spin) | 500 | V2Tl2Cl6 | 24.633 | 6 | −186.56206 |  | 0.0100 |
| VASP | r2scan+rvv10 (spin) | 500 | V2Tl2Cl6 | 24.633 | 6 | −186.85141 |  | 0.0097 |
| VASP | r2scan+rvv10 (spin) | 500 | V4Tl4Cl12 | 24.633 | 12 | −373.43407 |  | 0.5833 |
| VASP | r2scan+rvv10 (spin) | 500 | V2Tl2Cl6 | 24.633 | 12 | −186.55974 |  | 0.0125 |
| VASP | r2scan+rvv10 (spin) | 600 | V2Tl2Cl6 | 24.057 | 6 | −186.94861 | −0.001 | 0.0023 |
| VASP | r2scan+rvv10 (spin) | 600 | V2Tl2Cl6 | 24.057 | 15 | −186.94676 | 0.090 | 0.0002 |
| VASP | r2scan+rvv10 (spin) | 500 | Tl5Cl6 | 34.226 | 8 | −309.16076 |  | 0.0919 |
| VASP | r2scan+rvv10 | 600 | Tl5Cl6 | 32.002 | 10 | −309.25157 | 0.009 | 0.0045 |
| VASP | r2scan+rvv10 | 600 | Tl5Cl6 | 32.002 | 46 | −309.23234 | 0.086 | 0.0433 |
| VASP | r2scan+rvv10 (spin) | 500 | Tl1Cl1 | 28.254 | 10 | −60.75254 |  | 0.0000 |
| VASP | r2scan+rvv10 | 600 | Tl1Cl1 | 27.256 | 8 | −60.76780 | 0.035 | 0.0000 |
| VASP | r2scan+rvv10 | 600 | Tl1Cl1 | 27.256 | 28 | −60.76050 | 0.159 | 0.0000 |
| VASP | r2scan+rvv10 (spin) | 500 | Tl2Cl2 | 30.851 | 12 | −121.44805 |  | 0.0266 |
| VASP | r2scan+rvv10 | 600 | Tl2Cl2 | 29.346 | 10 | −121.47089 | −0.003 | 0.0023 |
| VASP | r2scan+rvv10 | 600 | Tl2Cl2 | 29.346 | 40 | −121.46539 | 0.092 | 0.0100 |
| VASP | r2scan+rvv10 (spin) | 500 | Tl1Cl1 | 33.335 | 8 | −60.67620 |  | 0.0000 |
| VASP | r2scan+rvv10 | 600 | Tl1Cl1 | 32.289 | 8 | −60.68384 | 0.023 | 0.0000 |
| VASP | r2scan+rvv10 | 600 | Tl1Cl1 | 32.289 | 20 | −60.68662 | 0.013 | 0.0000 |
| VASP | r2scan+rvv10 (spin) | 500 | V1Cl2 | 23.283 | 12 | −32.47643 |  | 0.0186 |
| VASP | r2scan+rvv10 (spin) | 600 | V1Cl2 | 21.548 | 12 | −32.51724 | 0.001 | 0.0000 |
| VASP | r2scan+rvv10 (spin) | 600 | V1Cl2 | 21.509 | 12 | −32.51723 | 0.005 | 0.0009 |
| VASP | r2scan+rvv10 | 500 | V1Cl2 | 21.509 | 17 | −30.47565 |  | 0.1478 |
| VASP | r2scan+rvv10 (spin) | 500 | V1Cl2 | 21.509 | 17 | −32.49703 |  | 0.0064 |
| VASP | r2scan+rvv10 (spin) | 500 | V2Cl4 | 21.509 | 25 | −65.06711 |  | 0.1052 |
| VASP | r2scan+rvv10 (spin) | 500 | V1Cl2 | 21.509 | 24 | −32.49769 |  | 0.0065 |
| VASP | r2scan+rvv10 (spin) | 500 | V2Cl4 | 21.509 | 10 | −64.99311 |  | 0.0052 |
| VASP | r2scan+rvv10 (spin) | 500 | V2Cl4 | 21.509 | 28 | −65.06648 |  | 0.1031 |
| VASP | r2scan+rvv10 (spin) | 500 | V4Cl8 | 21.509 | 13 | −130.13439 |  | 0.1043 |
| VASP | r2scan+rvv10 (spin) | 600 | V2Cl4 | 21.079 | 9 | −65.14291 | 0.013 | 0.0021 |
| VASP | r2scan+rvv10 (spin) | 500 | V1Cl2 | 23.899 | 10 | −32.46482 |  | 0.0207 |
| VASP | r2scan+rvv10 (spin) | 600 | V1Cl2 | 21.766 | 8 | −32.51524 | −0.018 | 0.0000 |
| VASP | r2scan+rvv10 (spin) | 600 | V1Cl2 | 21.691 | 8 | −32.51541 | 0.024 | 0.0019 |
| VASP | r2scan+rvv10 | 500 | V1Cl2 | 21.691 | 10 | −30.44333 |  | 0.1813 |
| VASP | r2scan+rvv10 (spin) | 500 | V1Cl2 | 21.691 | 10 | −32.49519 |  | 0.0103 |
| VASP | r2scan+rvv10 (spin) | 500 | V2Cl4 | 21.691 | 13 | −65.06285 |  | 0.1037 |
| VASP | r2scan+rvv10 (spin) | 500 | V2Cl4 | 21.691 | 8 | −64.99159 |  | 0.0065 |
| VASP | r2scan+rvv10 (spin) | 500 | V1Cl2 | 21.691 | 16 | −32.49540 |  | 0.0106 |
| VASP | r2scan+rvv10 (spin) | 500 | V2Cl4 | 21.691 | 21 | −65.06386 |  | 0.1074 |
| VASP | r2scan+rvv10 (spin) | 500 | V1Cl2 | 21.691 | 20 | −32.49519 |  | 0.0105 |
| VASP | r2scan+rvv10 (spin) | 500 | V4Cl8 | 21.691 | 21 | −130.12730 |  | 0.1062 |
| VASP | r2scan+rvv10 (spin) | 500 | V1Cl2 | 21.691 | 35 | −32.49541 |  | 0.0106 |
| VASP | r2scan+rvv10 (spin) | 600 | V2Cl4 | 21.175 | 11 | −65.14164 | 0.006 | 0.0028 |
